# A search for the first reaction for S13: Ba4Ti3Si3

Its self-consistent runs, the preliminary ones and those for corrections included. Energies and band edges depend on the cutoff and k-points, and different programs and functionals share no zero
| Program | Functional | Cutoff (eV) | Cell | Å³/atom | k-points | Energy (eV) | Pressure (GPa) | Largest force (eV/Å) |
| --- | --- | --- | --- | --- | --- | --- | --- | --- |
| VASP | r2scan+rvv10 (spin) | 500 | Ba8Si4 | 38.912 | 6 | −259.13269 |  | 0.0462 |
| VASP | r2scan+rvv10 | 600 | Ba8Si4 | 37.783 | 6 | −259.18493 | 0.032 | 0.0143 |
| VASP | r2scan+rvv10 | 600 | Ba8Si4 | 37.783 | 16 | −259.22692 | 0.014 | 0.0170 |
| VASP | r2scan+rvv10 (spin) | 500 | Ti10Si6 | 15.362 | 9 | −214.09353 |  | 0.0732 |
| VASP | r2scan+rvv10 (spin) | 600 | Ti10Si6 | 15.239 | 9 | −214.31697 | 0.028 | 0.0007 |
| VASP | r2scan+rvv10 (spin) | 600 | Ti10Si6 | 15.239 | 9 | −214.31675 | −0.006 | 0.0008 |
| VASP | r2scan+rvv10 (spin) | 500 | Ti10Si6 | 15.239 | 20 | −214.13847 |  | 0.0245 |
| VASP | r2scan+rvv10 | 500 | Ti10Si6 | 15.239 | 20 | −214.13689 |  | 0.0221 |
| VASP | r2scan+rvv10 | 600 | Ti10Si6 | 15.239 | 30 | −214.30280 | 0.063 | 0.0142 |
| VASP | r2scan+rvv10 | 600 | O1H2 | 650.000 | 1 | −15.06425 | −0.002 | 0.0013 |
| VASP | r2scan+rvv10 | 600 | O1H2 | 650.000 | 1 | −15.06426 | −0.002 | 0.0012 |
| VASP | r2scan+rvv10 (spin) | 500 | H24O12 | 7.553 | 6 | −189.25167 |  | 0.1471 |
| VASP | r2scan+rvv10 | 600 | H24O12 | 7.623 | 6 | −189.36404 | 0.038 | 0.0119 |
| VASP | r2scan+rvv10 | 600 | H24O12 | 7.623 | 16 | −189.36406 | −0.232 | 0.0119 |
| VASP | r2scan+rvv10 (spin) | 500 | H24O12 | 7.799 | 6 | −189.14530 |  | 0.1302 |
| VASP | r2scan+rvv10 | 600 | H24O12 | 7.701 | 6 | −189.29033 | 0.054 | 0.0072 |
| VASP | r2scan+rvv10 | 600 | H24O12 | 7.701 | 18 | −189.29000 | −0.189 | 0.0077 |
| VASP | r2scan+rvv10 (spin) | 500 | H8O4 | 6.227 | 12 | −63.04217 |  | 0.1829 |
| VASP | r2scan+rvv10 | 600 | H8O4 | 6.065 | 12 | −63.09342 | 0.128 | 0.0228 |
| VASP | r2scan+rvv10 | 600 | H8O4 | 6.065 | 40 | −63.09322 | −0.156 | 0.0229 |
| VASP | r2scan+rvv10 (spin) | 500 | Ba4H8 | 18.667 | 10 | −144.56058 |  | 0.0385 |
| VASP | r2scan+rvv10 | 600 | Ba4H8 | 18.203 | 8 | −144.61247 | −0.002 | 0.0056 |
| VASP | r2scan+rvv10 | 600 | Ba4H8 | 18.203 | 24 | −144.61403 | −0.074 | 0.0061 |
| VASP | r2scan+rvv10 (spin) | 500 | Ba12Si4O4 | 30.690 | 5 | −414.87336 |  | 0.0496 |
| VASP | r2scan+rvv10 | 600 | Ba12Si4O4 | 30.442 | 5 | −414.90415 | 0.022 | 0.0095 |
| VASP | r2scan+rvv10 | 600 | Ba12Si4O4 | 30.442 | 12 | −414.97317 | 0.007 | 0.0262 |
